# Phonons of MnSe in DFT: TiMn2Se4O2

Calculated with VASP (r²SCAN+rVV10) and phonopy.

## The displacements

| Run | Atom | Displacement (Å) | Energy above the undisplaced cell (meV) | Restoring force over displacement (eV/Å²) | Electronic steps |
| --- | --- | --- | --- | --- | --- |
| 1 | Mn 1 | −0.0160 −0.0107 −0.0053 | 0.74 | 3.800 | 23 |
| 2 | Se 21 | −0.0160 −0.0107 −0.0053 | 0.99 | 5.124 | 24 |
| 3 | Mn 1 | 0.0160 0.0107 0.0053 | 0.73 | 3.802 | 23 |
| 4 | Se 21 | 0.0160 0.0107 0.0053 | 1.00 | 5.133 | 24 |

## The run that the report quotes

```
DAV:  18    -0.638670924966E+03   -0.14845E-03   -0.14759E-05 10776   0.293E-02    0.474E-03
DAV:  19    -0.638670940739E+03   -0.15774E-04   -0.14229E-05 11136   0.165E-02    0.338E-03
DAV:  20    -0.638670965332E+03   -0.24592E-04   -0.12264E-06  7304   0.126E-02    0.195E-03
DAV:  21    -0.638670998156E+03   -0.32824E-04   -0.11809E-06  6704   0.910E-03    0.118E-03
DAV:  22    -0.638671006984E+03   -0.88283E-05   -0.57083E-07  6400   0.112E-02    0.385E-04
DAV:  23    -0.638671013735E+03   -0.67507E-05   -0.39076E-07  6232   0.594E-03    0.351E-04
DAV:  24    -0.638671012698E+03    0.10368E-05   -0.30378E-07  6088   0.784E-03
   1 F= -.63867101E+03 E0= -.63866699E+03  d E =-.804564E-02  mag=    99.2501
```

```
  FREE ENERGIE OF THE ION-ELECTRON SYSTEM (eV)
  ---------------------------------------------------
  free  energy   TOTEN  =      -638.67101270 eV

  energy  without entropy=     -638.66296706  energy(sigma->0) =     -638.66698988
 POSITION                                       TOTAL-FORCE (eV/Angst)
 -----------------------------------------------------------------------------------
      0.00000     -0.00000      0.00000        -0.003637     -0.000742     -0.001562
      0.00000     -8.18230      2.72743         0.017350      0.001750      0.003026
     -0.00000     -5.45487      5.45487        -0.001567      0.001003     -0.000865
     -5.45487     -5.45487      0.00000         0.001481      0.011288     -0.001726
      2.72743     -8.18230      5.45487         0.002219      0.001673      0.005896
     -5.45487    -10.90973      5.45487         0.001634      0.001000      0.000956
     -2.72743     -5.45487      2.72743         0.002803      0.001020     -0.000823
     -2.72743    -13.63717      5.45487         0.000167      0.000007     -0.006816
      0.00000     -5.45487      0.00000         0.000304      0.000993     -0.000173
      0.00000    -13.63716      8.18230         0.004812      0.001695      0.005199
      2.72743     -5.45487      2.72743         0.001546      0.012143     -0.001649
     -2.72743     -2.72743      0.00000         0.016545      0.001586      0.000965
     -2.72743    -10.90973      2.72743        -0.001010     -0.000695     -0.002192
      0.00000     -2.72743      2.72743        -0.000591     -0.001829      0.002822
     -0.00000    -10.90973      5.45487        -0.002932     -0.000665      0.002953
     -5.45487     -8.18230      2.72743        -0.000193     -0.001961      0.001783
     -2.72743     -8.18230      5.45487        -0.002275     -0.000038     -0.002771
      0.00000     -8.18230      8.18230         0.002368     -0.001911      0.001097
      2.72743    -10.90973      8.18230         0.000307     -0.000716      0.004849
     -2.72743     -8.18230      0.00000        -0.003768     -0.001889      0.000888
      2.74347     -8.17161      2.73278        -0.082352     -0.054805     -0.027461
      2.72743     -5.45487      5.45487        -0.001335      0.005884      0.008019
     -5.45487     -8.18230      5.45487         0.001840      0.000807     -0.006177
      5.45487     -8.18230      5.45487         0.010526      0.000747      0.010346
     -2.72743    -10.90973      5.45487         0.000568     -0.000106      0.000137
      0.00000     -2.72743      0.00000         0.001742     -0.000375      0.000267
     -8.18230     -8.18230      2.72743        -0.000221     -0.000359      0.000314
      0.00000    -10.90973      8.18230        -0.000141      0.001314     -0.004638
     -5.45487     -8.18230      0.00000        -0.002001      0.000865     -0.000704
      5.45487     -5.45487      2.72743         0.012080      0.013482      0.000604
     -2.72743     -8.18230      2.72743         0.001823     -0.000440      0.000266
      0.00000    -10.90973      2.72743         0.011865      0.013149      0.000612
     -0.00000     -8.18230      5.45487         0.001802      0.000767     -0.006148
     -5.45487     -5.45487      2.72743        -0.000183      0.001399     -0.004565
      2.72743     -8.18230      8.18230        -0.000130     -0.000360      0.000240
     -2.72743     -5.45487      5.45487         0.000545     -0.000165      0.000172
     -8.18230    -10.90973      5.45487        -0.001269      0.005772      0.007851
     -2.72743     -5.45487      0.00000        -0.000687     -0.005994     -0.000603
      0.00000     -8.18230      0.00000         0.010359      0.000831      0.010215
      0.00000     -5.45487      2.72743        -0.000394     -0.006124     -0.000606
 -----------------------------------------------------------------------------------
    total drift:                                0.000283     -0.000032      0.000064
```

## Frequencies at the wave vectors that the supercell holds, in THz

(0.500, 0.000, 0.500): 2.13 2.13 2.97 4.71 4.71 5.38

(−0.300, −0.200, 0.100): 2.15 2.45 3.94 4.50 4.54 5.22

(−0.350, 0.100, −0.050): 2.58 2.75 3.61 4.12 4.74 6.07

(−0.400, 0.400, −0.200): 2.61 3.15 3.65 4.75 4.88 5.07

(0.250, 0.500, −0.250): 2.77 2.77 4.18 4.34 5.03 5.03
